# A search under pressure: YScAl16Hg2O28

DFT here is VASP in r²SCAN+rVV10.

S513 at 20 GPa, as DFT relaxed it:
P1; a 5.865, b 8.072, c 9.587, α 106.0, β 96.7, γ 98.5
Y 0.522 0.996 0.834
Sc 0.932 0.997 0.627
Al 0.822 0.364 0.841
Al 0.642 0.629 0.657
Al 0.353 0.498 0.874
Al 0.111 0.494 0.626
Al 0.223 0.226 0.989
Al 0.351 0.225 0.625
Al 0.236 0.765 0.511
Al 0.110 0.769 0.875
Al 0.324 0.360 0.340
Al 0.138 0.633 0.158
Al 0.861 0.499 0.376
Al 0.601 0.496 0.123
Al 0.737 0.226 0.486
Al 0.837 0.227 0.125
Al 0.722 0.768 0.010
Al 0.619 0.765 0.371
Hg 0.045 0.996 0.302
Hg 0.417 0.996 0.184
O 0.663 0.511 0.939
O 0.047 0.509 0.810
O 0.801 0.481 0.560
O 0.417 0.480 0.687
O 0.298 0.257 0.814
O 0.045 0.251 0.574
O 0.175 0.735 0.686
O 0.414 0.737 0.925
O 0.903 0.215 0.929
O 0.735 0.995 0.434
O 0.562 0.787 0.575
O 0.796 0.782 0.818
O 0.200 0.998 0.915
O 0.667 0.203 0.680
O 0.173 0.509 0.448
O 0.556 0.511 0.316
O 0.289 0.485 0.052
O 0.906 0.487 0.187
O 0.801 0.262 0.317
O 0.543 0.259 0.056
O 0.661 0.733 0.183
O 0.916 0.740 0.449
O 0.434 0.245 0.453
O 0.153 0.251 0.172
O 0.025 0.746 0.045
O 0.306 0.745 0.329
O 0.256 0.995 0.591
O 0.725 0.998 0.064
Y has 6 O at 2.12–2.53 Å; Sc has 4 O at 1.97–2.27 Å; Al has 4 or 6 O at 1.72–2.01 Å; Hg has 1 or 8 O at 2.26–2.79 Å.

VASP's OSZICAR for S513 at 20 GPa, and the stress from its OUTCAR, to which the script adds a correction for the finite basis (the Pulay stress):
       N       E                     dE             d eps       ncg     rms          rms(c)
DAV:   1    -0.547676469311E+03   -0.54768E+03   -0.10795E+01 10808   0.162E+01    0.636E+00
DAV:   2    -0.547539959804E+03    0.13651E+00   -0.68758E-01 13808   0.519E+00    0.575E+00
DAV:   3    -0.547527255630E+03    0.12704E-01   -0.11117E-01 13128   0.164E+00    0.325E+00
DAV:   4    -0.547525852951E+03    0.14027E-02   -0.22269E-02 13592   0.942E-01    0.880E-01
DAV:   5    -0.547523455489E+03    0.23975E-02   -0.65257E-03 13512   0.434E-01    0.244E-01
DAV:   6    -0.547523817548E+03   -0.36206E-03   -0.74615E-04 12392   0.145E-01    0.160E-01
DAV:   7    -0.547523606463E+03    0.21108E-03   -0.69376E-05  8416   0.677E-02    0.312E-02
DAV:   8    -0.547523658851E+03   -0.52388E-04   -0.20803E-05  6160   0.404E-02    0.240E-02
DAV:   9    -0.547523642487E+03    0.16364E-04   -0.11093E-05  5448   0.269E-02    0.529E-03
DAV:  10    -0.547523646654E+03   -0.41675E-05   -0.52242E-06  5256   0.219E-02
   1 F= -.54752365E+03 E0= -.54752365E+03  d E =-.416578E-20
  in kB     197.33033   197.78041   197.65649    -0.11425    -0.01621     0.27927
  external pressure =      197.59 kB  Pullay stress =        0.00 kB

S2449 at 20 GPa, as DFT relaxed it:
P1; a 6.849, b 6.999, c 8.961, α 99.7, β 100.6, γ 92.7
Y 0.745 0.024 0.984
Sc 0.250 0.970 0.020
Al 0.182 0.863 0.620
Al 0.816 0.141 0.380
Al 0.314 0.126 0.391
Al 0.687 0.876 0.608
Al 0.550 0.309 0.210
Al 0.444 0.690 0.790
Al 0.439 0.197 0.787
Al 0.557 0.801 0.214
Al 0.687 0.364 0.620
Al 0.313 0.638 0.383
Al 0.805 0.616 0.383
Al 0.194 0.380 0.617
Al 0.052 0.817 0.224
Al 0.951 0.182 0.774
Al 0.940 0.694 0.783
Al 0.064 0.309 0.219
Hg 0.806 0.505 0.010
Hg 0.197 0.491 0.993
O 0.457 0.189 0.000
O 0.523 0.801 0.001
O 0.297 0.739 0.194
O 0.701 0.258 0.807
O 0.369 0.449 0.811
O 0.142 0.060 0.213
O 0.712 0.392 0.428
O 0.286 0.610 0.576
O 0.430 0.259 0.575
O 0.570 0.743 0.425
O 0.481 0.931 0.719
O 0.520 0.069 0.282
O 0.331 0.384 0.288
O 0.173 0.124 0.704
O 0.970 0.807 0.010
O 0.052 0.183 0.983
O 0.805 0.230 0.196
O 0.197 0.785 0.809
O 0.863 0.939 0.781
O 0.628 0.550 0.190
O 0.225 0.896 0.436
O 0.776 0.106 0.563
O 0.927 0.747 0.565
O 0.073 0.253 0.432
O 0.971 0.428 0.702
O 0.031 0.575 0.301
O 0.825 0.882 0.284
O 0.670 0.618 0.717
Y has 7 O at 2.12–2.46 Å; Sc has 7 O at 2.02–2.42 Å; Al has 5 or 6 O at 1.76–2.13 Å; Hg has 3 O at 2.17–2.35 Å.

VASP's OSZICAR for S2449 at 20 GPa, and the stress from its OUTCAR, to which the script adds a correction for the finite basis (the Pulay stress):
       N       E                     dE             d eps       ncg     rms          rms(c)
DAV:   1    -0.545546242381E+03   -0.54555E+03   -0.10775E+01 14344   0.163E+01    0.587E+00
DAV:   2    -0.545439647011E+03    0.10660E+00   -0.68854E-01 18568   0.499E+00    0.535E+00
DAV:   3    -0.545427030928E+03    0.12616E-01   -0.12795E-01 18464   0.166E+00    0.294E+00
DAV:   4    -0.545428709408E+03   -0.16785E-02   -0.24291E-02 18448   0.982E-01    0.943E-01
DAV:   5    -0.545427000274E+03    0.17091E-02   -0.65864E-03 18304   0.404E-01    0.119E-01
DAV:   6    -0.545427024683E+03   -0.24409E-04   -0.66940E-04 17968   0.129E-01    0.887E-02
DAV:   7    -0.545427021668E+03    0.30154E-05   -0.47708E-05 10720   0.526E-02
   1 F= -.54542702E+03 E0= -.54542702E+03  d E =-.946814E-65
  in kB     197.21583   195.82683   196.91747    -0.22230    -0.35133    -0.14506
  external pressure =      196.65 kB  Pullay stress =        0.00 kB

P1 at 20 GPa, as DFT relaxed it:
P1; a 6.847, b 6.994, c 9.035, α 101.8, β 100.4, γ 92.6
Y 0.421 0.656 0.597
Sc 0.907 0.584 0.564
Al 0.541 0.175 0.960
Al 0.548 0.698 0.972
Al 0.618 0.824 0.359
Al 0.606 0.329 0.357
Al 0.279 0.052 0.196
Al 0.731 0.917 0.810
Al 0.792 0.075 0.202
Al 0.211 0.927 0.795
Al 0.042 0.678 0.963
Al 0.053 0.193 0.967
Al 0.118 0.318 0.369
Al 0.113 0.829 0.372
Al 0.786 0.549 0.194
Al 0.216 0.418 0.791
Al 0.288 0.571 0.199
Al 0.716 0.425 0.800
Hg 0.468 0.122 0.572
Hg 0.867 0.116 0.588
O 0.124 0.813 0.582
O 0.868 0.268 0.388
O 0.729 0.815 0.603
O 0.200 0.079 0.390
O 0.463 0.977 0.775
O 0.348 0.362 0.295
O 0.130 0.166 0.772
O 0.544 0.048 0.280
O 0.788 0.200 0.880
O 0.521 0.656 0.151
O 0.308 0.093 0.010
O 0.666 0.948 0.016
O 0.170 0.801 0.151
O 0.989 0.895 0.880
O 0.631 0.424 0.571
O 0.373 0.755 0.385
O 0.190 0.423 0.581
O 0.703 0.580 0.371
O 0.960 0.503 0.773
O 0.855 0.865 0.296
O 0.637 0.670 0.800
O 0.048 0.552 0.299
O 0.287 0.695 0.864
O 0.027 0.159 0.156
O 0.815 0.588 0.015
O 0.163 0.445 0.010
O 0.667 0.302 0.148
O 0.477 0.381 0.863
Y has 7 O at 2.12–2.45 Å; Sc has 7 O at 2.02–2.42 Å; Al has 5 or 6 O at 1.73–2.17 Å; Hg has 3 O at 2.18–2.34 Å.

VASP's OSZICAR for P1 at 20 GPa, and the stress from its OUTCAR, to which the script adds a correction for the finite basis (the Pulay stress):
       N       E                     dE             d eps       ncg     rms          rms(c)
DAV:   1    -0.545561825078E+03   -0.54556E+03   -0.10752E+01 14304   0.163E+01    0.587E+00
DAV:   2    -0.545456247770E+03    0.10558E+00   -0.68456E-01 18496   0.496E+00    0.533E+00
DAV:   3    -0.545443713456E+03    0.12534E-01   -0.13146E-01 18512   0.169E+00    0.290E+00
DAV:   4    -0.545445323348E+03   -0.16099E-02   -0.25447E-02 18456   0.996E-01    0.936E-01
DAV:   5    -0.545443651257E+03    0.16721E-02   -0.65397E-03 18280   0.406E-01    0.122E-01
DAV:   6    -0.545443677172E+03   -0.25915E-04   -0.65930E-04 17912   0.129E-01    0.911E-02
DAV:   7    -0.545443674012E+03    0.31603E-05   -0.49036E-05 10792   0.529E-02
   1 F= -.54544367E+03 E0= -.54544367E+03  d E =-.771974E-53
  in kB     197.20990   195.87456   196.85939    -0.25663     0.30659     0.05167
  external pressure =      196.65 kB  Pullay stress =        0.00 kB

Hg at 20 GPa, as DFT relaxed it:
R-3m; a 3.050, b 3.050, c 7.063, α 90.0, β 90.0, γ 120.0
Hg 3a 0.000 0.000 0.000
Hg has 12 neighbours at 2.94–3.05 Å.

VASP's OSZICAR for Hg at 20 GPa, and the stress from its OUTCAR, to which the script adds a correction for the finite basis (the Pulay stress):
       N       E                     dE             d eps       ncg     rms          rms(c)
DAV:   1    -0.484499793557E+02   -0.48450E+02   -0.26620E-01 15920   0.925E+00    0.138E+00
DAV:   2    -0.484322156909E+02    0.17764E-01   -0.29487E-02 17432   0.319E+00    0.927E-01
DAV:   3    -0.484315787182E+02    0.63697E-03   -0.31177E-03 17488   0.720E-01    0.381E-01
DAV:   4    -0.484314641682E+02    0.11455E-03   -0.22456E-04 14632   0.231E-01    0.700E-02
DAV:   5    -0.484314473565E+02    0.16812E-04   -0.16758E-05 15824   0.433E-02    0.170E-02
DAV:   6    -0.484314487914E+02   -0.14349E-05   -0.10413E-06 13416   0.787E-03    0.119E-02
DAV:   7    -0.484314507270E+02   -0.19356E-05   -0.61448E-07 13008   0.486E-03    0.145E-03
DAV:   8    -0.484314508463E+02   -0.11932E-06   -0.76982E-09  8152   0.931E-04
   1 F= -.48431451E+02 E0= -.48431011E+02  d E =-.879448E-03
  in kB     197.42507   197.42507   196.87552     0.00000    -0.00000     0.00000
  external pressure =      197.24 kB  Pullay stress =        0.00 kB

HgO at 20 GPa, as DFT relaxed it:
P2/c; a 8.250, b 3.270, c 5.768, α 90.0, β 92.5, γ 90.0
Hg 4g 0.162 0.324 0.581
Hg 2f 0.500 0.248 0.250
O 4g 0.332 0.747 0.472
O 2e 0.000 0.953 0.750
Hg has 2 or 4 O at 2.07–2.45 Å.

VASP's OSZICAR for HgO at 20 GPa, and the stress from its OUTCAR, to which the script adds a correction for the finite basis (the Pulay stress):
       N       E                     dE             d eps       ncg     rms          rms(c)
DAV:   1    -0.330275212656E+03   -0.33028E+03   -0.28941E+00  7424   0.160E+01    0.282E+00
DAV:   2    -0.330216452494E+03    0.58760E-01   -0.25902E-01  8096   0.480E+00    0.154E+00
DAV:   3    -0.330214371567E+03    0.20809E-02   -0.32293E-02  8056   0.193E+00    0.662E-01
DAV:   4    -0.330214357860E+03    0.13707E-04   -0.22629E-03  8056   0.362E-01    0.193E-01
DAV:   5    -0.330214342593E+03    0.15267E-04   -0.48078E-04  7672   0.260E-01    0.771E-02
DAV:   6    -0.330214348669E+03   -0.60755E-05   -0.66585E-05  6576   0.896E-02    0.278E-02
DAV:   7    -0.330214353122E+03   -0.44531E-05   -0.82670E-06  3904   0.301E-02    0.967E-03
DAV:   8    -0.330214358834E+03   -0.57115E-05   -0.25363E-06  3360   0.175E-02    0.232E-03
DAV:   9    -0.330214359070E+03   -0.23639E-06   -0.13208E-06  3360   0.115E-02
   1 F= -.33021436E+03 E0= -.33021436E+03  d E =-.180584E-66
  in kB     196.41261   196.45482   196.69756     0.00000     0.00000     0.03831
  external pressure =      196.52 kB  Pullay stress =        0.00 kB

ScAlO3 at 20 GPa, as DFT relaxed it:
Pnma; a 5.117, b 6.975, c 4.794, α 90.0, β 90.0, γ 90.0
Sc 4c 0.427 0.250 0.978
Al 4a 0.000 0.500 0.000
O 8d 0.193 0.441 0.687
O 4c 0.460 0.750 0.618
Sc has 6 O at 2.02–2.27 Å; Al has 6 O at 1.84–1.86 Å.

VASP's OSZICAR for ScAlO3 at 20 GPa, and the stress from its OUTCAR, to which the script adds a correction for the finite basis (the Pulay stress):
       N       E                     dE             d eps       ncg     rms          rms(c)
DAV:   1    -0.222787829675E+03   -0.22279E+03   -0.48264E+00  8568   0.185E+01    0.431E+00
DAV:   2    -0.222378740723E+03    0.40909E+00   -0.88407E-01  8904   0.117E+01    0.240E+00
DAV:   3    -0.222390534981E+03   -0.11794E-01   -0.19421E-01  9472   0.349E+00    0.197E+00
DAV:   4    -0.222415395993E+03   -0.24861E-01   -0.13682E-01  9240   0.358E+00    0.129E+00
DAV:   5    -0.222389948157E+03    0.25448E-01   -0.10176E-01  9240   0.309E+00    0.239E-01
DAV:   6    -0.222389396722E+03    0.55143E-03   -0.57825E-03  8704   0.919E-01    0.839E-02
DAV:   7    -0.222389361236E+03    0.35487E-04   -0.29659E-04  8904   0.192E-01    0.305E-02
DAV:   8    -0.222389339178E+03    0.22058E-04   -0.27925E-05  6512   0.669E-02    0.249E-02
DAV:   9    -0.222389353865E+03   -0.14687E-04   -0.69183E-06  4248   0.571E-02    0.449E-03
DAV:  10    -0.222389352109E+03    0.17563E-05   -0.56294E-06  3456   0.243E-02
   1 F= -.22238935E+03 E0= -.22238935E+03  d E =-.392819E-13
  in kB     192.60541   193.15010   192.45066     0.00000     0.00000     0.00000
  external pressure =      192.74 kB  Pullay stress =        0.00 kB

YAlO3 at 20 GPa, as DFT relaxed it:
Pnma; a 5.131, b 7.184, c 5.061, α 90.0, β 90.0, γ 90.0
Y 4c 0.456 0.250 0.509
Al 4b 0.000 0.500 0.500
O 8d 0.790 0.959 0.210
O 4c 0.986 0.750 0.577
Y has 8 O at 2.21–2.51 Å; Al has 6 O at 1.84–1.85 Å.

VASP's OSZICAR for YAlO3 at 20 GPa, and the stress from its OUTCAR, to which the script adds a correction for the finite basis (the Pulay stress):
       N       E                     dE             d eps       ncg     rms          rms(c)
DAV:   1    -0.249624945618E+03   -0.24962E+03   -0.43135E+00  4184   0.141E+01    0.375E+00
DAV:   2    -0.249573897689E+03    0.51048E-01   -0.24877E-01  5040   0.348E+00    0.272E+00
DAV:   3    -0.249571990231E+03    0.19075E-02   -0.49647E-02  5136   0.109E+00    0.164E+00
DAV:   4    -0.249573039123E+03   -0.10489E-02   -0.19315E-02  4872   0.106E+00    0.628E-01
DAV:   5    -0.249570905263E+03    0.21339E-02   -0.59945E-03  4960   0.471E-01    0.119E-01
DAV:   6    -0.249571034174E+03   -0.12891E-03   -0.41617E-04  4872   0.109E-01    0.110E-01
DAV:   7    -0.249571010059E+03    0.24115E-04   -0.18566E-05  3360   0.207E-02    0.754E-02
DAV:   8    -0.249570983516E+03    0.26544E-04   -0.28310E-06  2304   0.109E-02    0.196E-02
DAV:   9    -0.249570974927E+03    0.85885E-05   -0.15921E-06  2304   0.104E-02    0.639E-03
DAV:  10    -0.249570973870E+03    0.10572E-05   -0.84101E-07  2296   0.767E-03
   1 F= -.24957097E+03 E0= -.24957097E+03  d E =-.146338E-36
  in kB     196.95972   197.32268   197.46567     0.00000     0.00000     0.00000
  external pressure =      197.25 kB  Pullay stress =        0.00 kB

Al2O3 at 20 GPa, as DFT relaxed it:
R-3c; a 4.648, b 4.648, c 12.659, α 90.0, β 90.0, γ 120.0
Al 12c 0.333 0.667 0.315
O 18e 0.026 0.667 0.417
Al has 6 O at 1.81–1.92 Å.

VASP's OSZICAR for Al2O3 at 20 GPa, and the stress from its OUTCAR, to which the script adds a correction for the finite basis (the Pulay stress):
       N       E                     dE             d eps       ncg     rms          rms(c)
DAV:   1    -0.948031621073E+02   -0.94803E+02   -0.14907E+00 13616   0.106E+01    0.220E+00
DAV:   2    -0.947853180980E+02    0.17844E-01   -0.96742E-02 17368   0.320E+00    0.225E+00
DAV:   3    -0.947832941952E+02    0.20239E-02   -0.16829E-02 17344   0.955E-01    0.128E+00
DAV:   4    -0.947838432688E+02   -0.54907E-03   -0.32787E-03 16776   0.748E-01    0.528E-01
DAV:   5    -0.947833197141E+02    0.52355E-03   -0.10620E-03 17152   0.257E-01    0.644E-02
DAV:   6    -0.947833062213E+02    0.13493E-04   -0.13187E-04 17336   0.105E-01    0.512E-02
DAV:   7    -0.947832912186E+02    0.15003E-04   -0.16254E-06 10048   0.159E-02    0.109E-02
DAV:   8    -0.947832883509E+02    0.28676E-05   -0.63540E-07  8192   0.728E-03
   1 F= -.94783288E+02 E0= -.94783288E+02  d E =-.116716E-22
  in kB     197.48152   197.48152   197.18667    -0.00000     0.00000     0.00000
  external pressure =      197.38 kB  Pullay stress =        0.00 kB
